# Thermodynamic integration for Ga: Zn3Ga8Co

Its self-consistent runs, the preliminary ones and those for corrections included. Energies and band edges depend on the cutoff and k-points, and different programs and functionals share no zero
| Program | Functional | Cutoff (eV) | Cell | Å³/atom | k-points | Energy (eV) | Pressure (GPa) | Largest force (eV/Å) |
| --- | --- | --- | --- | --- | --- | --- | --- | --- |
| VASP | r2scan+rvv10 | 600 | Ga4 | 18.925 | 108 | −43.91441 | 0.171 | 0.0222 |
| VASP | r2scan+rvv10 | 600 | Ga32 | 19.940 | 20 | −344.77100 | 0.047 | 1.5845 |
| VASP | r2scan+rvv10 | 600 | Ga24 | 18.555 | 26 | −263.09444 | 1.264 | 0.8273 |
| VASP | r2scan+rvv10 | 600 | Ga24 | 19.770 | 26 | −257.78379 | 0.031 | 1.3747 |
| VASP | r2scan+rvv10 | 600 | Ga24 | 19.070 | 26 | −261.59450 | 1.244 | 1.6875 |
| VASP | r2scan+rvv10 | 600 | Ga32 | 20.527 | 20 | −344.68099 | −1.591 | 1.5580 |
| VASP | r2scan+rvv10 | 600 | Ga24 | 19.648 | 26 | −262.14201 | −1.102 | 1.4838 |
| VASP | r2scan+rvv10 | 600 | Ga24 | 19.802 | 26 | −261.42332 | −0.822 | 1.5982 |
| VASP | r2scan+rvv10 | 600 | Ga24 | 19.263 | 26 | −262.44914 | −0.256 | 1.2239 |
| VASP | r2scan+rvv10 | 600 | Ga32 | 20.122 | 20 | −345.17744 | −1.426 | 1.1550 |
| VASP | r2scan+rvv10 | 600 | Ga24 | 19.601 | 26 | −262.70932 | −1.457 | 0.9454 |
| VASP | r2scan+rvv10 | 600 | Ga24 | 19.178 | 26 | −262.71001 | 0.027 | 0.5933 |
| VASP | r2scan+rvv10 | 600 | Ga24 | 19.030 | 26 | −262.17094 | 0.683 | 1.4671 |
| VASP | r2scan+rvv10 | 600 | Ga32 | 18.789 | 20 | −350.30141 | −0.041 | 0.9722 |
| VASP | r2scan+rvv10 | 600 | Ga24 | 20.269 | 26 | −258.72638 | −2.269 | 1.1579 |
| VASP | r2scan+rvv10 | 600 | Ga24 | 20.093 | 26 | −262.29497 | −2.837 | 0.9435 |
| VASP | r2scan+rvv10 | 600 | Ga24 | 20.131 | 26 | −258.55009 | −1.314 | 1.4747 |
| VASP | r2scan+rvv10 | 600 | Ga32 | 19.757 | 20 | −344.31399 | −0.178 | 2.4726 |
| VASP | r2scan+rvv10 | 600 | Ga24 | 20.554 | 26 | −258.32375 | −2.101 | 1.4122 |
